# Phonons of NaI in DFT: NaZn6Cu6Ag5I24

Calculated with VASP (r²SCAN+rVV10) and phonopy.

## The displacements

| Run | Atom | Displacement (Å) | Energy above the undisplaced cell (meV) | Restoring force over displacement (eV/Å²) | Electronic steps |
| --- | --- | --- | --- | --- | --- |
| 1 | Na 1 | −0.0063 −0.0000 −0.0190 | 0.30 | 1.104 | 10 |
| 2 | I 14 | −0.0063 −0.0000 −0.0190 | 0.43 | 2.144 | 10 |
| 3 | Na 1 | 0.0063 0.0000 0.0190 | 0.30 | 1.827 | 11 |
| 4 | I 14 | 0.0063 0.0000 0.0190 | 0.42 | 2.129 | 10 |

## The run that the report quotes

```
DAV:   4    -0.397383198311E+03    0.17080E-02   -0.14618E-02   292   0.812E-01    0.202E-01
DAV:   5    -0.397381855329E+03    0.13430E-02   -0.49798E-04   324   0.109E-01    0.602E-02
DAV:   6    -0.397381821008E+03    0.34321E-04   -0.16962E-05   336   0.238E-02    0.234E-02
DAV:   7    -0.397381805372E+03    0.15635E-04   -0.30635E-06   184   0.116E-02    0.270E-03
DAV:   8    -0.397381813327E+03   -0.79541E-05   -0.23684E-07   124   0.389E-03    0.109E-03
DAV:   9    -0.397381814642E+03   -0.13159E-05   -0.11014E-07   116   0.160E-03    0.459E-04
DAV:  10    -0.397381814033E+03    0.60974E-06   -0.37945E-08   116   0.187E-03
   1 F= -.39738181E+03 E0= -.39738181E+03  d E =-.236473E-20
```

```
  FREE ENERGIE OF THE ION-ELECTRON SYSTEM (eV)
  ---------------------------------------------------
  free  energy   TOTEN  =      -397.38181403 eV

  energy  without entropy=     -397.38181403  energy(sigma->0) =     -397.38181403
 POSITION                                       TOTAL-FORCE (eV/Angst)
 -----------------------------------------------------------------------------------
     -9.58451      6.38968     -6.38968         0.000437      0.002467     -0.001512
     -9.58451      9.58451     -3.19484         0.007997     -0.001904      0.002814
     -9.58451      3.19484     -3.19484        -0.005338      0.001123      0.006954
     -9.58451      6.38968      0.00000        -0.002810     -0.006362      0.005026
     -3.19484      6.38968     -6.38968        -0.000504      0.006735     -0.005783
     -6.38968      6.38968     -3.19484        -0.000400      0.000021     -0.010975
     -6.38968      9.58451      0.00000         0.002035     -0.007426     -0.001908
     -6.38968      3.19484     -0.00000        -0.006639     -0.005410     -0.001802
     -3.19484      6.38968      0.00000        -0.004361     -0.002369     -0.008801
     -6.38968      9.58451     -6.38968         0.006910      0.006326      0.001339
     -6.38968      3.19484     -6.38968        -0.002211      0.006810      0.001319
     -3.19484      9.58451     -3.19484         0.005115     -0.001209     -0.006515
     -3.19484      3.19484     -3.19484        -0.007644      0.001247     -0.002205
     -6.39600      6.38968     -0.01897         0.013124     -0.000467      0.040826
     -9.58451      9.58451     -6.38968         0.000320     -0.002592     -0.002349
     -9.58451      3.19484     -6.38968        -0.000109      0.002943     -0.002044
     -9.58451      6.38968     -3.19484        -0.003701      0.000121     -0.003594
     -9.58451      9.58451     -0.00000        -0.000650      0.000792      0.000332
     -6.38968      6.38968     -6.38968        -0.003442      0.000244     -0.003801
     -6.38968      9.58451     -3.19484         0.000106      0.003017     -0.002226
     -6.38968      3.19484     -3.19484         0.000022     -0.002887     -0.002547
     -3.19484      6.38968     -3.19484         0.002282      0.000035     -0.001629
     -3.19484      9.58451      0.00000        -0.000735     -0.001253      0.000193
     -3.19484      3.19484      0.00000        -0.000957      0.000889      0.000107
     -0.00000      0.00000      0.00000        -0.000804     -0.001105      0.000348
     -3.19484      3.19484     -6.38968         0.001958      0.000216     -0.001568
 -----------------------------------------------------------------------------------
    total drift:                               -0.000223      0.000137     -0.000313
```

## Frequencies at the wave vectors that the supercell holds, in THz

(−0.308, −0.077, −0.462): 1.30 1.56 2.19 3.83 3.93 4.38

(0.385, −0.154, 0.077): 1.59 1.85 2.29 3.66 3.91 4.77
